# A search for the first reaction for F1-3: K4TlSb6AuO18

Its self-consistent runs, the preliminary ones and those for corrections included. Energies and band edges depend on the cutoff and k-points, and different programs and functionals share no zero
| Program | Functional | Cutoff (eV) | Cell | Å³/atom | k-points | Energy (eV) | Pressure (GPa) | Largest force (eV/Å) |
| --- | --- | --- | --- | --- | --- | --- | --- | --- |
| VASP | r2scan+rvv10 (spin) | 500 | K2Sb10O26 | 13.187 | 7 | −481.03727 |  | 0.1068 |
| VASP | r2scan+rvv10 | 600 | K2Sb10O26 | 13.043 | 5 | −481.06707 | 0.139 | 0.0294 |
| VASP | r2scan+rvv10 | 600 | K2Sb10O26 | 13.043 | 22 | −481.07712 | 0.081 | 0.0222 |
| VASP | r2scan+rvv10 (spin) | 500 | K12Sb12O36 | 14.912 | 4 | −719.39823 |  | 0.0498 |
| VASP | r2scan+rvv10 | 600 | K12Sb12O36 | 14.719 | 2 | −719.47299 | 0.038 | 0.0077 |
| VASP | r2scan+rvv10 | 600 | K12Sb12O36 | 14.719 | 6 | −719.48760 | −0.102 | 0.0049 |
| VASP | r2scan+rvv10 (spin) | 500 | Tl4Sb4O16 | 12.644 | 8 | −435.24542 |  | 0.0971 |
| VASP | r2scan+rvv10 | 600 | Tl4Sb4O16 | 12.521 | 8 | −435.26666 | 0.024 | 0.0085 |
| VASP | r2scan+rvv10 | 600 | Tl4Sb4O16 | 12.521 | 25 | −435.28038 | 0.050 | 0.0083 |
| VASP | r2scan+rvv10 (spin) | 500 | Tl2Sb2O6 | 18.069 | 8 | −204.62091 |  | 0.0563 |
| VASP | r2scan+rvv10 | 600 | Tl2Sb2O6 | 17.314 | 5 | −204.64826 | 0.075 | 0.0045 |
| VASP | r2scan+rvv10 | 600 | Tl2Sb2O6 | 17.314 | 35 | −204.64889 | 0.050 | 0.0059 |
| VASP | r2scan+rvv10 (spin) | 500 | Al10O16 | 9.125 | 8 | −240.58110 |  | 0.3450 |
| VASP | r2scan+rvv10 (spin) | 600 | Al10O16 | 9.067 | 8 | −240.60409 | 0.070 | 0.0062 |
| VASP | r2scan+rvv10 | 500 | Al10O16 | 9.067 | 10 | −240.20854 |  | 0.4591 |
| VASP | r2scan+rvv10 (spin) | 500 | Al10O16 | 9.067 | 10 | −240.61187 |  | 0.0062 |
| VASP | r2scan+rvv10 (spin) | 500 | Al10O16 | 9.067 | 10 | −240.59540 |  | 0.0713 |
| VASP | r2scan+rvv10 (spin) | 500 | Al10O16 | 9.067 | 18 | −240.59589 |  | 0.0715 |
| VASP | r2scan+rvv10 (spin) | 600 | Al10O16 | 9.067 | 24 | −240.60616 | 0.078 | 0.0064 |
| VASP | r2scan+rvv10 (spin) | 500 | Al4O6 | 8.514 | 13 | −95.09788 |  | 0.0294 |
| VASP | r2scan+rvv10 | 600 | Al4O6 | 8.441 | 10 | −95.10422 | 0.030 | 0.0027 |
| VASP | r2scan+rvv10 | 600 | Al4O6 | 8.441 | 32 | −95.10554 | 0.064 | 0.0028 |
| VASP | r2scan+rvv10 (spin) | 500 | Al4O6 | 9.364 | 20 | −94.79500 |  | 0.0631 |
| VASP | r2scan+rvv10 | 600 | Al4O6 | 9.300 | 13 | −94.79479 | 0.026 | 0.0050 |
| VASP | r2scan+rvv10 | 600 | Al4O6 | 9.300 | 69 | −94.79678 | 0.013 | 0.0050 |
| VASP | r2scan+rvv10 (spin) | 500 | Al16O24 | 8.998 | 8 | −379.15759 |  | 0.0680 |
| VASP | r2scan+rvv10 | 600 | Al16O24 | 8.921 | 6 | −379.18509 | −0.020 | 0.0148 |
| VASP | r2scan+rvv10 | 600 | Al16O24 | 8.921 | 18 | −379.18873 | 0.034 | 0.0150 |
| VASP | r2scan+rvv10 (spin) | 500 | Tl16O24 | 14.914 | 3 | −1013.53063 |  | 0.0730 |
| VASP | r2scan+rvv10 | 600 | Tl16O24 | 14.783 | 4 | −1013.46541 | 0.061 | 0.0037 |
| VASP | r2scan+rvv10 | 600 | Tl16O24 | 14.783 | 11 | −1013.44477 | 0.025 | 0.0058 |
| VASP | r2scan+rvv10 (spin) | 500 | K2Al22O34 | 10.652 | 4 | −550.91087 |  | 0.0765 |
| VASP | r2scan+rvv10 | 600 | K2Al22O34 | 10.560 | 3 | −550.91784 | 0.015 | 0.0062 |
| VASP | r2scan+rvv10 | 600 | K2Al22O34 | 10.560 | 12 | −550.92272 | 0.005 | 0.0052 |
| VASP | r2scan+rvv10 (spin) | 500 | Al2O8Sb2 | 10.252 | 9 | −138.65866 |  | 0.0692 |
| VASP | r2scan+rvv10 | 600 | Al2O8Sb2 | 10.163 | 6 | −138.66046 | 0.037 | 0.0087 |
| VASP | r2scan+rvv10 | 600 | Al2O8Sb2 | 10.163 | 27 | −138.66726 | 0.069 | 0.0122 |
